# Inelastic neutron scattering: Na4SrTe2F2, polymorph S134

The nominal charges in Na4SrTe2F2 are Na +1, Sr +2, Te -2 and F -1.

Inelastic neutron scattering of polymorph S134: peaks of a powder's coherent one-phonon spectrum at 20 K, from the learned potential's phonons, averaged over Q from 2 to 10 1/Å
A peak is a bin, 0.57 meV wide, that stands over three combined standard errors above the dip between it and any higher one. The search starts after the first bin that lies wholly above 0.1 THz, and at most the ten highest are listed.
| Energy (meV) | THz | S (fm² per meV and atom) | Standard error of S over ten batches of directions |
| --- | --- | --- | --- |
| 7.7 | 1.86 | 0.1654 | ±0.0067 |
| 10.5 | 2.55 | 0.1619 | ±0.0034 |
| 13.4 | 3.24 | 0.1666 | ±0.0027 |
| 16.8 | 4.07 | 0.1070 | ±0.0025 |
| 18.5 | 4.48 | 0.0931 | ±0.0031 |
| 21.9 | 5.31 | 0.0544 | ±0.0022 |
| 25.9 | 6.27 | 0.1181 | ±0.0032 |
| 28.2 | 6.82 | 0.1132 | ±0.0035 |
| 29.9 | 7.24 | 0.1047 | ±0.0032 |
| 37.3 | 9.03 | 0.0937 | ±0.0032 |

Limits and warnings
The bars cover the sampling alone. Incoherent scattering, absorption, scattering by several phonons and the modes' widths are left out, as is which Q and E an instrument can reach.
In S134 54% of the rms force at 600 K isn't harmonic, so its values at that temperature and above are rough.
No separate long-range electric term is added to the phonons, so the splitting of longitudinal from transverse optical modes is missing at Γ and rough near it.

Wall time and hardware
The phonons, the pair distributions and the neutron spectra together, in the learned potential, for S134 (18 atoms in the cell): 17 s on one H100 and 20 CPU cores, both shared with up to five other calculations.
